# Valence photoemission: Zn3Ga8Co, polymorph F2 (part 1 of 2)

Zn3Ga8Co is treated as an alloy, with no charges.

An X-ray ejects a valence electron from close to a nucleus, where its orbital is much as in the free atom. So the spectrum is the density of filled states, with each element's s, p, d and f parts weighted by that atomic shell's cross-section: I(E) = Σ (σ/s) × D(E), with s the share that is explained below. The weights fall at different rates as the photons harden, so two photon energies tell the orbitals apart.

The states are from r²SCAN, at a cutoff of 500 eV, on the structure that r²SCAN+rVV10 relaxed, and are repeated in LAK, a meta-GGA of another design, for an error bar. Their energies are Kohn–Sham levels, which put localised bands at too small a binding energy. Spin–orbit splitting, satellites, lifetimes and the angle of emission are left out. Spectra are broadened to 0.6 eV at half height.

A cross-section is for a whole electron, while D(E) counts only the part of each state that lies inside the atoms' spheres. So each cross-section is divided by the share of the free atom's orbital that lies inside the same sphere. That is rough where the share is small, as for a cation's empty outer shells.

Nothing bound by more than 34 eV is shown.

Ordering of polymorph F2: F2-567, P1, 48 atoms, standing for orderings with 12% of the polymorph's weight at 300 K. Taken as metals: Zn3Ga8Co, ZnGa, ZnGa11Co4, Ga.

For reference, ZnGa, ZnGa11Co4 and Ga are relaxed in the same way and put through the same calculation. They made up the lowest mixture of competing phases at 0 K in the learned potential of the structure search. DFT may favour another mixture, so a sample that split could hold other phases, with other spectra.

The cross-sections are calculated for free atoms in their ground configurations, in the Hartree–Fock–Slater model, without relativity. For each electron of a shell l they are σ = (4π²αω/3)[l R(l − 1)² + (l + 1) R(l + 1)²]/(2l + 1), with R the radial dipole integral to the continuum. Each orbital is given the cross-section of the element's outermost shell of that kind. Where the filled s or p shell beneath is in the valence too, states within 6 eV of that deep band's peak are given the deep shell's cross-section instead. A d or f part with no such shell in the valence is mostly the neighbours' tails, and gets no weight.

| Shell | Level in the free atom (eV) | Barns per electron at 1.5 keV | Barns per electron at 6 keV | Radius set for the sphere (Å) | Share inside it |
| --- | --- | --- | --- | --- | --- |
| Co 4s | -7.7 | 350 | 17.8 | 1.26 | 0.376 |
| Co 4p | -3.7 | 93.3 | 1.74 | 1.26 | 0.116 |
| Co 3d | -14.2 | 506 | 2.09 | 1.26 | 0.975 |
| Zn 4s | -8.4 | 408 | 22.3 | 1.22 | 0.432 |
| Zn 4p | -3.8 | 107 | 2.31 | 1.22 | 0.129 |
| Zn 3d | -17.1 | 1080 | 5.15 | 1.22 | 0.985 |
| Ga 4s | -11.4 | 585 | 32.7 | 1.22 | 0.576 |
| Ga 4p | -4.9 | 236 | 5.33 | 1.22 | 0.267 |
| Ga 3d | -27.8 | 1440 | 7.24 | 1.22 | 0.994 |

## Zn3Ga8Co, polymorph F2, ordering F2-567

In r²SCAN, on a 6×4×4 mesh, the Fermi level is at 7.2904 eV. The settings and the last cycles are below, and then, as a sample of VASP's projections, those of the highest filled band at the first k-point. The atoms are 4 Co, 12 Zn, 32 Ga, in that order.

```
ENCUT = 500
ISMEAR = 0
SIGMA = 0.1
METAGGA = R2SCAN
LORBIT = 1
RWIGS = 1.26 1.22 1.22

       N       E                     dE             d eps       ncg     rms          rms(c)
DAV:   6    -0.531938080096E+03   -0.85873E-04   -0.34265E-04 34530   0.211E-01    0.134E-01
DAV:   7    -0.531938059200E+03    0.20897E-04   -0.28000E-04 38355   0.826E-02
   1 F= -.53193806E+03 E0= -.53190998E+03  d E =-.561567E-01

band   315 # energy    7.17124972 # occ.  1.90791156
ion      s     py     pz     px    dxy    dyz    dz2    dxz  x2-y2  fy3x2   fxyz   fyz2    fz3   fxz2   fzx2    fx3    tot
    1  0.000  0.000  0.000  0.000  0.008  0.000  0.012  0.001  0.000  0.000  0.000  0.000  0.000  0.000  0.000  0.000  0.022
    2  0.000  0.000  0.000  0.000  0.001  0.000  0.058  0.000  0.005  0.000  0.000  0.000  0.000  0.000  0.000  0.000  0.066
    3  0.000  0.000  0.000  0.000  0.010  0.003  0.000  0.012  0.000  0.000  0.000  0.000  0.000  0.000  0.000  0.000  0.026
    4  0.001  0.000  0.000  0.001  0.002  0.000  0.011  0.002  0.001  0.000  0.000  0.000  0.000  0.000  0.000  0.000  0.020
    5  0.002  0.004  0.005  0.001  0.000  0.001  0.000  0.000  0.001  0.000  0.000  0.000  0.000  0.000  0.000  0.000  0.014
    6  0.009  0.000  0.000  0.000  0.000  0.000  0.000  0.000  0.000  0.000  0.000  0.000  0.000  0.000  0.000  0.000  0.009
    7  0.000  0.000  0.001  0.001  0.002  0.000  0.000  0.000  0.000  0.000  0.000  0.000  0.000  0.000  0.000  0.000  0.003
    8  0.001  0.001  0.001  0.004  0.001  0.000  0.000  0.000  0.000  0.000  0.000  0.000  0.000  0.000  0.000  0.000  0.009
    9  0.000  0.001  0.000  0.002  0.000  0.000  0.000  0.000  0.000  0.000  0.000  0.000  0.000  0.000  0.000  0.000  0.005
   10  0.001  0.000  0.001  0.000  0.000  0.001  0.001  0.000  0.000  0.000  0.000  0.000  0.000  0.000  0.000  0.000  0.005
   11  0.000  0.000  0.000  0.000  0.001  0.001  0.000  0.000  0.000  0.000  0.000  0.000  0.000  0.000  0.000  0.000  0.003
   12  0.000  0.001  0.003  0.002  0.003  0.000  0.000  0.000  0.000  0.000  0.000  0.000  0.000  0.000  0.000  0.000  0.009
   13  0.001  0.000  0.000  0.002  0.001  0.000  0.000  0.000  0.000  0.000  0.000  0.000  0.000  0.000  0.000  0.000  0.005
   14  0.000  0.000  0.000  0.001  0.000  0.000  0.000  0.002  0.000  0.000  0.000  0.000  0.000  0.000  0.000  0.000  0.004
   15  0.000  0.000  0.002  0.000  0.000  0.000  0.000  0.002  0.000  0.000  0.000  0.000  0.000  0.000  0.000  0.000  0.004
   16  0.003  0.004  0.000  0.001  0.001  0.000  0.000  0.000  0.000  0.000  0.000  0.000  0.000  0.000  0.000  0.000  0.010
   17  0.000  0.000  0.002  0.001  0.000  0.000  0.001  0.000  0.000  0.000  0.000  0.000  0.000  0.000  0.000  0.000  0.005
   18  0.002  0.001  0.007  0.003  0.000  0.000  0.000  0.000  0.000  0.000  0.000  0.000  0.000  0.000  0.000  0.000  0.013
   19  0.000  0.014  0.000  0.000  0.000  0.001  0.000  0.000  0.000  0.000  0.000  0.000  0.000  0.000  0.000  0.000  0.016
   20  0.000  0.000  0.000  0.000  0.000  0.000  0.000  0.001  0.000  0.000  0.000  0.000  0.000  0.000  0.000  0.000  0.002
   21  0.002  0.000  0.001  0.001  0.000  0.000  0.000  0.000  0.000  0.000  0.000  0.000  0.000  0.000  0.000  0.000  0.006
   22  0.002  0.000  0.002  0.002  0.001  0.000  0.000  0.001  0.000  0.000  0.000  0.000  0.000  0.000  0.000  0.000  0.007
   23  0.000  0.003  0.002  0.001  0.000  0.000  0.000  0.000  0.000  0.000  0.000  0.000  0.000  0.000  0.000  0.000  0.006
   24  0.003  0.010  0.003  0.001  0.000  0.000  0.000  0.000  0.000  0.000  0.000  0.000  0.000  0.000  0.000  0.000  0.017
   25  0.003  0.001  0.000  0.001  0.001  0.000  0.000  0.000  0.000  0.000  0.000  0.000  0.000  0.000  0.000  0.000  0.006
   26  0.000  0.009  0.003  0.002  0.001  0.000  0.000  0.000  0.000  0.000  0.000  0.000  0.000  0.000  0.000  0.000  0.015
   27  0.001  0.000  0.001  0.000  0.002  0.000  0.000  0.000  0.000  0.000  0.000  0.000  0.000  0.000  0.000  0.000  0.005
   28  0.002  0.005  0.000  0.002  0.000  0.000  0.000  0.000  0.000  0.000  0.000  0.000  0.000  0.000  0.000  0.000  0.010
   29  0.000  0.001  0.001  0.002  0.000  0.000  0.000  0.000  0.000  0.000  0.000  0.000  0.000  0.000  0.000  0.000  0.005
   30  0.007  0.003  0.000  0.000  0.000  0.000  0.000  0.000  0.000  0.000  0.000  0.000  0.000  0.000  0.000  0.000  0.011
   31  0.000  0.000  0.003  0.000  0.000  0.000  0.000  0.000  0.000  0.000  0.000  0.000  0.000  0.000  0.000  0.000  0.004
   32  0.001  0.004  0.001  0.004  0.000  0.000  0.000  0.000  0.000  0.000  0.000  0.000  0.000  0.000  0.000  0.000  0.012
   33  0.014  0.002  0.000  0.002  0.000  0.000  0.000  0.000  0.000  0.000  0.000  0.000  0.000  0.000  0.000  0.000  0.017
   34  0.002  0.001  0.000  0.010  0.000  0.000  0.000  0.000  0.000  0.000  0.000  0.000  0.000  0.000  0.000  0.000  0.014
   35  0.008  0.003  0.001  0.000  0.000  0.000  0.000  0.000  0.000  0.000  0.000  0.000  0.000  0.000  0.000  0.000  0.012
   36  0.000  0.009  0.001  0.000  0.001  0.001  0.000  0.000  0.000  0.000  0.000  0.000  0.000  0.000  0.000  0.000  0.013
   37  0.001  0.001  0.001  0.001  0.000  0.000  0.000  0.001  0.000  0.000  0.000  0.000  0.000  0.000  0.000  0.000  0.005
   38  0.001  0.002  0.009  0.001  0.000  0.000  0.001  0.000  0.000  0.000  0.000  0.000  0.000  0.000  0.000  0.000  0.013
   39  0.001  0.000  0.000  0.000  0.001  0.000  0.000  0.002  0.000  0.000  0.000  0.000  0.000  0.000  0.000  0.000  0.004
   40  0.000  0.003  0.001  0.000  0.000  0.000  0.000  0.000  0.000  0.000  0.000  0.000  0.000  0.000  0.000  0.000  0.005
   41  0.001  0.000  0.003  0.001  0.000  0.000  0.000  0.000  0.000  0.000  0.000  0.000  0.000  0.000  0.000  0.000  0.006
   42  0.002  0.011  0.000  0.002  0.000  0.000  0.000  0.000  0.000  0.000  0.000  0.000  0.000  0.000  0.000  0.000  0.016
   43  0.002  0.001  0.004  0.000  0.002  0.000  0.000  0.000  0.000  0.000  0.000  0.000  0.000  0.000  0.000  0.000  0.009
   44  0.000  0.000  0.000  0.000  0.000  0.000  0.000  0.000  0.000  0.000  0.000  0.000  0.000  0.000  0.000  0.000  0.001
   45  0.000  0.009  0.002  0.001  0.000  0.000  0.000  0.000  0.000  0.000  0.000  0.000  0.000  0.000  0.000  0.000  0.012
   46  0.000  0.002  0.002  0.002  0.000  0.000  0.000  0.000  0.000  0.000  0.000  0.000  0.000  0.000  0.000  0.000  0.006
   47  0.009  0.003  0.001  0.002  0.000  0.000  0.000  0.000  0.000  0.000  0.000  0.000  0.000  0.000  0.000  0.000  0.016
   48  0.000  0.000  0.001  0.003  0.001  0.000  0.000  0.000  0.000  0.000  0.000  0.000  0.000  0.000  0.000  0.000  0.006
tot    0.085  0.111  0.069  0.061  0.043  0.011  0.088  0.027  0.012  0.000  0.001  0.001  0.001  0.000  0.000  0.001  0.511
```

In LAK, on a 6×4×4 mesh, the Fermi level is at 7.6189 eV. The settings and the last cycles are below, and then, as a sample of VASP's projections, those of the highest filled band at the first k-point. The atoms are 4 Co, 12 Zn, 32 Ga, in that order.

```
ENCUT = 500
ISMEAR = 0
SIGMA = 0.1
METAGGA = LAK
LORBIT = 1
RWIGS = 1.26 1.22 1.22

       N       E                     dE             d eps       ncg     rms          rms(c)
DAV:  20     0.630453732676E+03   -0.36759E-03   -0.53794E-04 40635   0.121E-01    0.447E-02
DAV:  21     0.630453722992E+03   -0.96843E-05   -0.28249E-04 38250   0.100E-01
   1 F= 0.63045372E+03 E0= 0.63048052E+03  d E =-.535989E-01

band   315 # energy    7.50434052 # occ.  1.89470892
ion      s     py     pz     px    dxy    dyz    dz2    dxz  x2-y2  fy3x2   fxyz   fyz2    fz3   fxz2   fzx2    fx3    tot
    1  0.000  0.000  0.000  0.000  0.008  0.001  0.010  0.002  0.000  0.000  0.000  0.000  0.000  0.000  0.000  0.000  0.021
    2  0.000  0.000  0.000  0.000  0.002  0.000  0.060  0.001  0.007  0.000  0.000  0.000  0.000  0.000  0.000  0.000  0.069
    3  0.000  0.000  0.000  0.000  0.011  0.003  0.000  0.013  0.000  0.000  0.000  0.000  0.000  0.000  0.000  0.000  0.028
    4  0.001  0.000  0.000  0.000  0.002  0.000  0.014  0.003  0.002  0.000  0.000  0.000  0.000  0.000  0.000  0.000  0.023
    5  0.002  0.004  0.005  0.001  0.000  0.001  0.000  0.000  0.001  0.000  0.000  0.000  0.000  0.000  0.000  0.000  0.014
    6  0.008  0.001  0.000  0.000  0.000  0.000  0.000  0.000  0.000  0.000  0.000  0.000  0.000  0.000  0.000  0.000  0.010
    7  0.000  0.000  0.000  0.001  0.002  0.000  0.000  0.000  0.000  0.000  0.000  0.000  0.000  0.000  0.000  0.000  0.003
    8  0.000  0.001  0.001  0.004  0.001  0.000  0.000  0.000  0.000  0.000  0.000  0.000  0.000  0.000  0.000  0.000  0.009
    9  0.000  0.001  0.000  0.001  0.000  0.000  0.000  0.000  0.000  0.000  0.000  0.000  0.000  0.000  0.000  0.000  0.004
   10  0.001  0.000  0.001  0.000  0.000  0.001  0.001  0.000  0.000  0.000  0.000  0.000  0.000  0.000  0.000  0.000  0.005
   11  0.000  0.000  0.000  0.000  0.001  0.001  0.000  0.000  0.000  0.000  0.000  0.000  0.000  0.000  0.000  0.000  0.003
   12  0.000  0.001  0.003  0.002  0.003  0.000  0.000  0.000  0.000  0.000  0.000  0.000  0.000  0.000  0.000  0.000  0.009
   13  0.001  0.000  0.000  0.002  0.001  0.000  0.000  0.000  0.000  0.000  0.000  0.000  0.000  0.000  0.000  0.000  0.005
   14  0.000  0.000  0.000  0.001  0.000  0.000  0.000  0.002  0.000  0.000  0.000  0.000  0.000  0.000  0.000  0.000  0.004
   15  0.000  0.000  0.002  0.000  0.000  0.000  0.000  0.002  0.000  0.000  0.000  0.000  0.000  0.000  0.000  0.000  0.004
   16  0.003  0.005  0.000  0.001  0.001  0.001  0.000  0.000  0.000  0.000  0.000  0.000  0.000  0.000  0.000  0.000  0.011
   17  0.000  0.000  0.002  0.001  0.000  0.000  0.001  0.000  0.000  0.000  0.000  0.000  0.000  0.000  0.000  0.000  0.005
   18  0.002  0.001  0.006  0.003  0.000  0.000  0.000  0.000  0.000  0.000  0.000  0.000  0.000  0.000  0.000  0.000  0.013
   19  0.000  0.015  0.000  0.000  0.001  0.000  0.000  0.000  0.000  0.000  0.000  0.000  0.000  0.000  0.000  0.000  0.017
   20  0.000  0.000  0.000  0.000  0.000  0.000  0.000  0.001  0.000  0.000  0.000  0.000  0.000  0.000  0.000  0.000  0.001
   21  0.002  0.000  0.001  0.001  0.000  0.000  0.000  0.000  0.000  0.000  0.000  0.000  0.000  0.000  0.000  0.000  0.005
   22  0.002  0.000  0.002  0.002  0.001  0.000  0.000  0.001  0.000  0.000  0.000  0.000  0.000  0.000  0.000  0.000  0.007
   23  0.000  0.002  0.002  0.000  0.000  0.000  0.000  0.000  0.000  0.000  0.000  0.000  0.000  0.000  0.000  0.000  0.006
   24  0.002  0.011  0.002  0.001  0.000  0.000  0.000  0.000  0.000  0.000  0.000  0.000  0.000  0.000  0.000  0.000  0.016
   25  0.003  0.001  0.000  0.001  0.001  0.000  0.000  0.000  0.000  0.000  0.000  0.000  0.000  0.000  0.000  0.000  0.006
   26  0.000  0.008  0.003  0.002  0.001  0.000  0.000  0.000  0.000  0.000  0.000  0.000  0.000  0.000  0.000  0.000  0.014
   27  0.001  0.001  0.001  0.000  0.002  0.000  0.000  0.000  0.000  0.000  0.000  0.000  0.000  0.000  0.000  0.000  0.006
   28  0.002  0.004  0.000  0.002  0.000  0.000  0.000  0.000  0.000  0.000  0.000  0.000  0.000  0.000  0.000  0.000  0.009
   29  0.000  0.001  0.001  0.002  0.000  0.000  0.000  0.000  0.000  0.000  0.000  0.000  0.000  0.000  0.000  0.000  0.005
   30  0.008  0.004  0.000  0.000  0.000  0.000  0.000  0.000  0.000  0.000  0.000  0.000  0.000  0.000  0.000  0.000  0.012
   31  0.000  0.000  0.003  0.000  0.000  0.000  0.000  0.000  0.000  0.000  0.000  0.000  0.000  0.000  0.000  0.000  0.005
   32  0.001  0.005  0.002  0.004  0.000  0.000  0.000  0.000  0.000  0.000  0.000  0.000  0.000  0.000  0.000  0.000  0.012
   33  0.014  0.003  0.000  0.001  0.000  0.000  0.000  0.000  0.000  0.000  0.000  0.000  0.000  0.000  0.000  0.000  0.018
   34  0.001  0.001  0.001  0.010  0.000  0.000  0.000  0.000  0.000  0.000  0.000  0.000  0.000  0.000  0.000  0.000  0.013
   35  0.008  0.002  0.001  0.001  0.000  0.000  0.000  0.000  0.000  0.000  0.000  0.000  0.000  0.000  0.000  0.000  0.012
   36  0.000  0.010  0.001  0.000  0.001  0.001  0.000  0.000  0.000  0.000  0.000  0.000  0.000  0.000  0.000  0.000  0.013
   37  0.001  0.000  0.001  0.001  0.000  0.000  0.000  0.001  0.000  0.000  0.000  0.000  0.000  0.000  0.000  0.000  0.004
   38  0.001  0.001  0.009  0.001  0.000  0.000  0.001  0.000  0.000  0.000  0.000  0.000  0.000  0.000  0.000  0.000  0.012
   39  0.001  0.000  0.000  0.000  0.001  0.000  0.000  0.002  0.000  0.000  0.000  0.000  0.000  0.000  0.000  0.000  0.004
   40  0.000  0.002  0.002  0.000  0.000  0.000  0.000  0.000  0.000  0.000  0.000  0.000  0.000  0.000  0.000  0.000  0.005
   41  0.001  0.000  0.002  0.001  0.000  0.000  0.000  0.000  0.000  0.000  0.000  0.000  0.000  0.000  0.000  0.000  0.005
   42  0.001  0.010  0.000  0.002  0.000  0.000  0.000  0.000  0.000  0.000  0.000  0.000  0.000  0.000  0.000  0.000  0.016
   43  0.002  0.001  0.003  0.000  0.002  0.000  0.000  0.000  0.000  0.000  0.000  0.000  0.000  0.000  0.000  0.000  0.009
   44  0.000  0.000  0.000  0.000  0.000  0.000  0.000  0.000  0.000  0.000  0.000  0.000  0.000  0.000  0.000  0.000  0.001
   45  0.000  0.007  0.002  0.001  0.000  0.000  0.000  0.000  0.000  0.000  0.000  0.000  0.000  0.000  0.000  0.000  0.011
   46  0.000  0.002  0.002  0.001  0.000  0.000  0.000  0.000  0.000  0.000  0.000  0.000  0.000  0.000  0.000  0.000  0.005
   47  0.009  0.004  0.001  0.001  0.000  0.000  0.000  0.000  0.000  0.000  0.000  0.000  0.000  0.000  0.000  0.000  0.015
   48  0.000  0.001  0.001  0.003  0.001  0.000  0.000  0.000  0.000  0.000  0.000  0.000  0.000  0.000  0.000  0.000  0.007
tot    0.081  0.112  0.064  0.058  0.045  0.011  0.090  0.030  0.015  0.000  0.001  0.001  0.001  0.000  0.000  0.001  0.510
```

The filled states of r²SCAN, per eV and atom, summed from VASP's projections with a Gaussian of standard deviation 0.15 eV, and the two spectra in barns per eV and atom, are below. Rows with next to no filled states are left out.

| Binding energy (eV) | Co s | Co p | Co d | Zn s | Zn p | Zn d | Ga s | Ga p | Ga d | At 1.5 keV | At 6 keV |
| --- | --- | --- | --- | --- | --- | --- | --- | --- | --- | --- | --- |
| -0.4 | 0.000 | 0.000 | 0.000 | 0.000 | 0.000 | 0.000 | 0.000 | 0.000 | 0.000 | 7.29 | 0.171 |
| -0.2 | 0.000 | 0.000 | 0.004 | 0.001 | 0.001 | 0.001 | 0.002 | 0.005 | 0.001 | 25.9 | 0.599 |
| 0.0 | 0.000 | 0.001 | 0.020 | 0.003 | 0.007 | 0.003 | 0.008 | 0.024 | 0.003 | 59.5 | 1.36 |
| 0.2 | 0.001 | 0.002 | 0.039 | 0.005 | 0.012 | 0.005 | 0.014 | 0.047 | 0.006 | 96.3 | 2.16 |
| 0.4 | 0.001 | 0.003 | 0.051 | 0.005 | 0.015 | 0.006 | 0.016 | 0.057 | 0.007 | 122 | 2.67 |
| 0.6 | 0.001 | 0.003 | 0.062 | 0.005 | 0.014 | 0.006 | 0.016 | 0.058 | 0.007 | 138 | 2.9 |
| 0.8 | 0.001 | 0.004 | 0.079 | 0.006 | 0.016 | 0.006 | 0.015 | 0.061 | 0.007 | 156 | 3.09 |
| 1.0 | 0.001 | 0.005 | 0.108 | 0.006 | 0.018 | 0.007 | 0.016 | 0.069 | 0.008 | 181 | 3.37 |
| 1.2 | 0.001 | 0.006 | 0.146 | 0.007 | 0.020 | 0.008 | 0.016 | 0.075 | 0.008 | 214 | 3.72 |
| 1.4 | 0.001 | 0.007 | 0.202 | 0.007 | 0.023 | 0.009 | 0.017 | 0.084 | 0.010 | 252 | 4.09 |
| 1.6 | 0.001 | 0.008 | 0.271 | 0.007 | 0.023 | 0.010 | 0.018 | 0.092 | 0.010 | 285 | 4.36 |
| 1.8 | 0.002 | 0.008 | 0.297 | 0.008 | 0.021 | 0.010 | 0.018 | 0.089 | 0.010 | 301 | 4.45 |
| 2.0 | 0.002 | 0.007 | 0.300 | 0.009 | 0.019 | 0.009 | 0.017 | 0.083 | 0.010 | 303 | 4.45 |
| 2.2 | 0.002 | 0.007 | 0.304 | 0.010 | 0.018 | 0.009 | 0.018 | 0.084 | 0.009 | 296 | 4.49 |
| 2.4 | 0.003 | 0.006 | 0.265 | 0.011 | 0.016 | 0.010 | 0.020 | 0.082 | 0.009 | 279 | 4.56 |
| 2.6 | 0.003 | 0.005 | 0.204 | 0.014 | 0.015 | 0.010 | 0.024 | 0.077 | 0.008 | 253 | 4.65 |
| 2.8 | 0.004 | 0.005 | 0.147 | 0.016 | 0.014 | 0.010 | 0.029 | 0.072 | 0.008 | 224 | 4.68 |
| 3.0 | 0.004 | 0.004 | 0.103 | 0.016 | 0.012 | 0.010 | 0.031 | 0.063 | 0.007 | 197 | 4.62 |
| 3.2 | 0.003 | 0.004 | 0.075 | 0.016 | 0.011 | 0.010 | 0.033 | 0.054 | 0.006 | 176 | 4.55 |
| 3.4 | 0.003 | 0.003 | 0.060 | 0.018 | 0.010 | 0.010 | 0.036 | 0.049 | 0.006 | 163 | 4.56 |
| 3.6 | 0.003 | 0.003 | 0.048 | 0.019 | 0.009 | 0.010 | 0.039 | 0.046 | 0.006 | 156 | 4.62 |
| 3.8 | 0.003 | 0.003 | 0.038 | 0.019 | 0.009 | 0.011 | 0.041 | 0.044 | 0.005 | 149 | 4.66 |
| 4.0 | 0.003 | 0.003 | 0.030 | 0.018 | 0.008 | 0.011 | 0.043 | 0.040 | 0.005 | 145 | 4.7 |
| 4.2 | 0.002 | 0.003 | 0.025 | 0.018 | 0.008 | 0.012 | 0.046 | 0.038 | 0.005 | 143 | 4.8 |
| 4.4 | 0.002 | 0.003 | 0.022 | 0.018 | 0.008 | 0.013 | 0.051 | 0.037 | 0.005 | 144 | 4.98 |
| 4.6 | 0.002 | 0.003 | 0.019 | 0.018 | 0.008 | 0.014 | 0.056 | 0.036 | 0.005 | 145 | 5.09 |
| 4.8 | 0.002 | 0.003 | 0.016 | 0.016 | 0.007 | 0.015 | 0.056 | 0.033 | 0.004 | 142 | 5.06 |
| 5.0 | 0.002 | 0.003 | 0.012 | 0.014 | 0.006 | 0.016 | 0.056 | 0.029 | 0.004 | 138 | 4.97 |
| 5.2 | 0.002 | 0.003 | 0.010 | 0.014 | 0.006 | 0.018 | 0.058 | 0.028 | 0.004 | 136 | 4.92 |
| 5.4 | 0.002 | 0.003 | 0.008 | 0.013 | 0.006 | 0.020 | 0.058 | 0.026 | 0.004 | 137 | 4.93 |
| 5.6 | 0.002 | 0.003 | 0.006 | 0.013 | 0.006 | 0.023 | 0.059 | 0.024 | 0.004 | 140 | 5.02 |
| 5.8 | 0.002 | 0.004 | 0.006 | 0.014 | 0.006 | 0.029 | 0.065 | 0.024 | 0.004 | 146 | 5.14 |
| 6.0 | 0.002 | 0.004 | 0.005 | 0.012 | 0.005 | 0.033 | 0.065 | 0.022 | 0.004 | 150 | 5.15 |
| 6.2 | 0.002 | 0.003 | 0.004 | 0.011 | 0.005 | 0.038 | 0.062 | 0.020 | 0.004 | 154 | 5.07 |
| 6.4 | 0.002 | 0.003 | 0.003 | 0.012 | 0.005 | 0.049 | 0.062 | 0.019 | 0.004 | 163 | 5.01 |
| 6.6 | 0.002 | 0.003 | 0.003 | 0.012 | 0.005 | 0.065 | 0.061 | 0.019 | 0.003 | 180 | 4.95 |
| 6.8 | 0.002 | 0.003 | 0.002 | 0.011 | 0.004 | 0.086 | 0.056 | 0.017 | 0.003 | 227 | 4.96 |
| 7.0 | 0.002 | 0.002 | 0.002 | 0.010 | 0.004 | 0.146 | 0.053 | 0.016 | 0.003 | 397 | 5.51 |
| 7.2 | 0.002 | 0.002 | 0.002 | 0.009 | 0.004 | 0.427 | 0.049 | 0.015 | 0.002 | 860 | 7.46 |
| 7.4 | 0.002 | 0.002 | 0.004 | 0.008 | 0.003 | 1.415 | 0.042 | 0.014 | 0.002 | 1650 | 11 |
| 7.6 | 0.003 | 0.003 | 0.005 | 0.009 | 0.004 | 2.539 | 0.040 | 0.016 | 0.003 | 2380 | 14.6 |
| 7.8 | 0.003 | 0.003 | 0.004 | 0.010 | 0.004 | 2.605 | 0.045 | 0.019 | 0.004 | 2580 | 15.8 |
| 8.0 | 0.004 | 0.003 | 0.003 | 0.011 | 0.005 | 2.036 | 0.056 | 0.020 | 0.004 | 2200 | 14.6 |
| 8.2 | 0.004 | 0.003 | 0.002 | 0.014 | 0.005 | 1.294 | 0.068 | 0.018 | 0.004 | 1540 | 11.9 |
| 8.4 | 0.004 | 0.003 | 0.001 | 0.014 | 0.004 | 0.577 | 0.073 | 0.015 | 0.003 | 900 | 8.98 |
| 8.6 | 0.004 | 0.002 | 0.001 | 0.011 | 0.003 | 0.196 | 0.070 | 0.013 | 0.003 | 458 | 6.71 |
| 8.8 | 0.004 | 0.002 | 0.001 | 0.009 | 0.003 | 0.075 | 0.064 | 0.011 | 0.002 | 236 | 5.38 |
| 9.0 | 0.004 | 0.001 | 0.000 | 0.009 | 0.003 | 0.037 | 0.062 | 0.010 | 0.002 | 149 | 4.73 |
| 9.2 | 0.004 | 0.001 | 0.000 | 0.009 | 0.003 | 0.021 | 0.058 | 0.009 | 0.002 | 115 | 4.38 |
| 9.4 | 0.004 | 0.001 | 0.000 | 0.008 | 0.002 | 0.013 | 0.056 | 0.008 | 0.002 | 98.2 | 4.14 |
| 9.6 | 0.004 | 0.001 | 0.000 | 0.008 | 0.002 | 0.009 | 0.055 | 0.007 | 0.001 | 87.5 | 3.92 |
| 9.8 | 0.004 | 0.001 | 0.000 | 0.007 | 0.002 | 0.005 | 0.050 | 0.006 | 0.001 | 78.6 | 3.67 |
| 10.0 | 0.003 | 0.001 | 0.000 | 0.007 | 0.002 | 0.004 | 0.049 | 0.005 | 0.001 | 71.2 | 3.43 |
| 10.2 | 0.003 | 0.001 | 0.000 | 0.006 | 0.001 | 0.002 | 0.046 | 0.005 | 0.001 | 65.2 | 3.22 |
| 10.4 | 0.003 | 0.001 | 0.000 | 0.006 | 0.001 | 0.002 | 0.043 | 0.004 | 0.001 | 60.6 | 3.06 |
| 10.6 | 0.003 | 0.000 | 0.000 | 0.006 | 0.001 | 0.001 | 0.042 | 0.003 | 0.001 | 57.2 | 2.93 |
| 10.8 | 0.003 | 0.000 | 0.000 | 0.006 | 0.001 | 0.001 | 0.041 | 0.003 | 0.001 | 53.2 | 2.76 |
| 11.0 | 0.002 | 0.000 | 0.000 | 0.006 | 0.001 | 0.000 | 0.037 | 0.002 | 0.000 | 47.4 | 2.49 |
| 11.2 | 0.002 | 0.000 | 0.000 | 0.005 | 0.000 | 0.000 | 0.030 | 0.001 | 0.000 | 40 | 2.12 |
| 11.4 | 0.002 | 0.000 | 0.000 | 0.004 | 0.000 | 0.000 | 0.025 | 0.001 | 0.000 | 32.4 | 1.74 |
| 11.6 | 0.001 | 0.000 | 0.000 | 0.003 | 0.000 | 0.000 | 0.020 | 0.000 | 0.000 | 24.2 | 1.31 |
| 11.8 | 0.001 | 0.000 | 0.000 | 0.002 | 0.000 | 0.000 | 0.012 | 0.000 | 0.000 | 15 | 0.814 |
| 12.0 | 0.000 | 0.000 | 0.000 | 0.000 | 0.000 | 0.000 | 0.003 | 0.000 | 0.000 | 6.79 | 0.369 |
| 14.6 | 0.000 | 0.000 | 0.000 | 0.000 | 0.000 | 0.000 | 0.000 | 0.000 | 0.031 | 615 | 3.1 |
| 14.8 | 0.000 | 0.000 | 0.000 | 0.000 | 0.000 | 0.000 | 0.000 | 0.000 | 0.614 | 2450 | 12.4 |
| 15.0 | 0.000 | 0.000 | 0.000 | 0.000 | 0.000 | 0.000 | 0.001 | 0.000 | 3.660 | 6220 | 31.4 |
| 15.2 | 0.000 | 0.000 | 0.001 | 0.000 | 0.000 | 0.000 | 0.001 | 0.000 | 8.562 | 10400 | 52.8 |
| 15.4 | 0.001 | 0.001 | 0.001 | 0.001 | 0.000 | 0.000 | 0.003 | 0.000 | 10.589 | 11900 | 60.1 |
| 15.6 | 0.001 | 0.001 | 0.001 | 0.000 | 0.000 | 0.000 | 0.003 | 0.000 | 7.124 | 9090 | 46 |
| 15.8 | 0.000 | 0.000 | 0.000 | 0.000 | 0.000 | 0.000 | 0.001 | 0.000 | 1.805 | 4520 | 22.9 |
| 16.0 | 0.000 | 0.000 | 0.000 | 0.000 | 0.000 | 0.000 | 0.000 | 0.000 | 0.125 | 1390 | 7.07 |
| 16.2 | 0.000 | 0.000 | 0.000 | 0.000 | 0.000 | 0.000 | 0.000 | 0.000 | 0.002 | 258 | 1.31 |

The peaks at 1.5 keV are below. A peak's place in LAK is the energy that has the same share of the electrons above it.

| Phase | Binding energy (eV) | In LAK (eV) | Height (b/eV per atom) | Made of |
| --- | --- | --- | --- | --- |
| F2-567 | 1.9 ± <0.1 | 1.9 | 303 | Co d 50%, Ga p 25% |
| F2-567 | 7.8 ± <0.1 | 7.8 | 2580 | Zn d 96% |
| F2-567 | 15.4 ± 0.1 | 15.5 | 11900 | Ga d 100% |

## ZnGa, a competing phase

In r²SCAN, on a 14×12×5 mesh, the Fermi level is at 7.3594 eV. The settings and the last cycles are below, and then, as a sample of VASP's projections, those of the highest filled band at the first k-point. The atoms are 2 Zn, 2 Ga, in that order.

```
ENCUT = 500
ISMEAR = 0
SIGMA = 0.1
METAGGA = R2SCAN
LORBIT = 1
RWIGS = 1.22 1.22

       N       E                     dE             d eps       ncg     rms          rms(c)
DAV:  21    -0.404876940377E+02    0.68912E-05   -0.57305E-06 14560   0.339E-02    0.740E-03
DAV:  22    -0.404876942084E+02   -0.17064E-06   -0.38781E-06 12896   0.302E-02
   1 F= -.40487694E+02 E0= -.40484734E+02  d E =-.591983E-02

band    24 # energy    5.63447777 # occ.  2.00000000
ion      s     py     pz     px    dxy    dyz    dz2    dxz  x2-y2    tot
    1  0.004  0.084  0.000  0.000  0.000  0.000  0.000  0.000  0.001  0.089
    2  0.004  0.084  0.000  0.000  0.000  0.000  0.000  0.000  0.001  0.089
    3  0.003  0.111  0.000  0.000  0.000  0.000  0.000  0.000  0.002  0.115
    4  0.003  0.111  0.000  0.000  0.000  0.000  0.000  0.000  0.002  0.115
tot    0.013  0.390  0.000  0.000  0.000  0.000  0.000  0.000  0.005  0.408
```

In LAK, on a 14×12×5 mesh, the Fermi level is at 7.6925 eV. The settings and the last cycles are below, and then, as a sample of VASP's projections, those of the highest filled band at the first k-point. The atoms are 2 Zn, 2 Ga, in that order.

```
ENCUT = 500
ISMEAR = 0
SIGMA = 0.1
METAGGA = LAK
LORBIT = 1
RWIGS = 1.22 1.22

       N       E                     dE             d eps       ncg     rms          rms(c)
DAV:  15     0.568352831476E+02    0.41256E-04   -0.53562E-07 13144   0.104E-02    0.361E-04
DAV:  16     0.568352828241E+02   -0.32346E-06   -0.29648E-07 12712   0.895E-03
   1 F= 0.56835283E+02 E0= 0.56838054E+02  d E =-.554319E-02

band    24 # energy    5.84757892 # occ.  2.00000000
ion      s     py     pz     px    dxy    dyz    dz2    dxz  x2-y2    tot
    1  0.004  0.083  0.000  0.000  0.000  0.000  0.000  0.000  0.001  0.088
    2  0.004  0.083  0.000  0.000  0.000  0.000  0.000  0.000  0.001  0.088
    3  0.003  0.108  0.000  0.000  0.000  0.000  0.000  0.000  0.002  0.112
    4  0.003  0.108  0.000  0.000  0.000  0.000  0.000  0.000  0.002  0.112
tot    0.013  0.382  0.000  0.000  0.000  0.000  0.000  0.000  0.005  0.400
```

The filled states of r²SCAN, per eV and atom, summed from VASP's projections with a Gaussian of standard deviation 0.15 eV, and the two spectra in barns per eV and atom, are below. Rows with next to no filled states are left out.

| Binding energy (eV) | Zn s | Zn p | Zn d | Ga s | Ga p | Ga d | At 1.5 keV | At 6 keV |
| --- | --- | --- | --- | --- | --- | --- | --- | --- |
| -0.4 | 0.000 | 0.000 | 0.000 | 0.000 | 0.000 | 0.000 | 8.3 | 0.246 |
| -0.2 | 0.003 | 0.003 | 0.002 | 0.003 | 0.005 | 0.001 | 28 | 0.823 |
| 0.0 | 0.010 | 0.013 | 0.008 | 0.010 | 0.020 | 0.003 | 60.9 | 1.78 |
| 0.2 | 0.014 | 0.025 | 0.013 | 0.019 | 0.035 | 0.005 | 93.3 | 2.71 |
| 0.4 | 0.014 | 0.029 | 0.013 | 0.022 | 0.040 | 0.005 | 113 | 3.26 |
| 0.6 | 0.014 | 0.031 | 0.013 | 0.024 | 0.044 | 0.006 | 121 | 3.42 |
| 0.8 | 0.013 | 0.033 | 0.013 | 0.018 | 0.047 | 0.006 | 120 | 3.31 |
| 1.0 | 0.011 | 0.031 | 0.012 | 0.013 | 0.048 | 0.005 | 119 | 3.18 |
| 1.2 | 0.011 | 0.030 | 0.012 | 0.016 | 0.049 | 0.005 | 124 | 3.34 |
| 1.4 | 0.016 | 0.036 | 0.015 | 0.021 | 0.054 | 0.006 | 136 | 3.79 |
| 1.6 | 0.019 | 0.038 | 0.016 | 0.026 | 0.060 | 0.007 | 146 | 4.18 |
| 1.8 | 0.021 | 0.034 | 0.015 | 0.026 | 0.053 | 0.006 | 147 | 4.31 |
| 2.0 | 0.023 | 0.034 | 0.015 | 0.023 | 0.050 | 0.005 | 144 | 4.31 |
| 2.2 | 0.025 | 0.032 | 0.015 | 0.025 | 0.048 | 0.005 | 142 | 4.31 |
| 2.4 | 0.025 | 0.032 | 0.016 | 0.025 | 0.047 | 0.005 | 139 | 4.28 |
| 2.6 | 0.026 | 0.028 | 0.017 | 0.024 | 0.042 | 0.005 | 136 | 4.23 |
| 2.8 | 0.027 | 0.025 | 0.017 | 0.026 | 0.041 | 0.004 | 134 | 4.23 |
| 3.0 | 0.026 | 0.023 | 0.018 | 0.028 | 0.038 | 0.004 | 134 | 4.29 |
| 3.2 | 0.026 | 0.021 | 0.018 | 0.030 | 0.037 | 0.004 | 136 | 4.43 |
| 3.4 | 0.028 | 0.023 | 0.020 | 0.035 | 0.043 | 0.005 | 140 | 4.6 |
| 3.6 | 0.029 | 0.019 | 0.021 | 0.035 | 0.039 | 0.004 | 138 | 4.57 |
| 3.8 | 0.029 | 0.016 | 0.022 | 0.031 | 0.031 | 0.004 | 130 | 4.32 |
| 4.0 | 0.027 | 0.016 | 0.021 | 0.028 | 0.027 | 0.003 | 123 | 4.1 |
| 4.2 | 0.023 | 0.016 | 0.021 | 0.030 | 0.024 | 0.003 | 125 | 4.17 |
| 4.4 | 0.026 | 0.020 | 0.027 | 0.041 | 0.030 | 0.003 | 134 | 4.45 |
| 4.6 | 0.028 | 0.021 | 0.029 | 0.041 | 0.032 | 0.003 | 133 | 4.36 |
| 4.8 | 0.019 | 0.014 | 0.023 | 0.028 | 0.021 | 0.002 | 120 | 3.91 |
| 5.0 | 0.021 | 0.012 | 0.026 | 0.028 | 0.019 | 0.002 | 117 | 3.77 |
| 5.2 | 0.024 | 0.014 | 0.033 | 0.038 | 0.022 | 0.003 | 125 | 4.04 |
| 5.4 | 0.023 | 0.013 | 0.034 | 0.039 | 0.021 | 0.003 | 133 | 4.27 |
| 5.6 | 0.023 | 0.015 | 0.039 | 0.043 | 0.020 | 0.003 | 134 | 4.26 |
| 5.8 | 0.021 | 0.013 | 0.037 | 0.037 | 0.016 | 0.003 | 130 | 4.05 |
| 6.0 | 0.016 | 0.011 | 0.040 | 0.039 | 0.012 | 0.003 | 130 | 3.89 |
| 6.2 | 0.017 | 0.011 | 0.053 | 0.043 | 0.013 | 0.003 | 136 | 3.88 |
| 6.4 | 0.017 | 0.010 | 0.057 | 0.038 | 0.013 | 0.002 | 147 | 3.89 |
| 6.6 | 0.015 | 0.009 | 0.071 | 0.039 | 0.011 | 0.002 | 172 | 4.05 |
| 6.8 | 0.018 | 0.010 | 0.117 | 0.047 | 0.014 | 0.003 | 231 | 4.42 |
| 7.0 | 0.017 | 0.009 | 0.156 | 0.042 | 0.012 | 0.002 | 412 | 5.1 |
| 7.2 | 0.015 | 0.007 | 0.404 | 0.032 | 0.009 | 0.002 | 978 | 7.39 |
| 7.4 | 0.012 | 0.007 | 1.629 | 0.026 | 0.010 | 0.002 | 2140 | 12.7 |
| 7.6 | 0.011 | 0.011 | 3.636 | 0.026 | 0.012 | 0.004 | 3520 | 19.3 |
| 7.8 | 0.012 | 0.017 | 4.569 | 0.033 | 0.016 | 0.007 | 4240 | 23 |
| 8.0 | 0.014 | 0.016 | 3.648 | 0.032 | 0.015 | 0.006 | 4050 | 22.4 |
| 8.2 | 0.022 | 0.018 | 2.931 | 0.034 | 0.012 | 0.005 | 3520 | 20.5 |
| 8.4 | 0.040 | 0.022 | 2.877 | 0.047 | 0.013 | 0.006 | 2980 | 18.8 |
| 8.6 | 0.045 | 0.016 | 2.128 | 0.057 | 0.015 | 0.006 | 2210 | 15.6 |
| 8.8 | 0.038 | 0.009 | 0.792 | 0.052 | 0.012 | 0.004 | 1270 | 10.9 |
| 9.0 | 0.032 | 0.007 | 0.191 | 0.051 | 0.010 | 0.002 | 566 | 7.12 |
| 9.2 | 0.028 | 0.006 | 0.071 | 0.049 | 0.009 | 0.002 | 241 | 5.04 |
| 9.4 | 0.021 | 0.004 | 0.029 | 0.035 | 0.006 | 0.001 | 129 | 4.01 |
| 9.6 | 0.021 | 0.004 | 0.016 | 0.037 | 0.006 | 0.001 | 94.9 | 3.68 |
| 9.8 | 0.023 | 0.004 | 0.012 | 0.043 | 0.006 | 0.001 | 85 | 3.67 |
| 10.0 | 0.023 | 0.004 | 0.008 | 0.041 | 0.005 | 0.001 | 76.1 | 3.47 |
| 10.2 | 0.018 | 0.003 | 0.004 | 0.032 | 0.004 | 0.001 | 64.1 | 3.04 |
| 10.4 | 0.016 | 0.002 | 0.002 | 0.029 | 0.003 | 0.000 | 55.5 | 2.73 |
| 10.6 | 0.015 | 0.002 | 0.002 | 0.031 | 0.003 | 0.000 | 51.5 | 2.6 |
| 10.8 | 0.015 | 0.002 | 0.001 | 0.031 | 0.002 | 0.000 | 47.5 | 2.44 |
| 11.0 | 0.010 | 0.001 | 0.001 | 0.026 | 0.002 | 0.000 | 41.6 | 2.17 |
| 11.2 | 0.008 | 0.001 | 0.000 | 0.024 | 0.001 | 0.000 | 36.7 | 1.94 |
| 11.4 | 0.009 | 0.001 | 0.000 | 0.026 | 0.001 | 0.000 | 33.2 | 1.78 |
| 11.6 | 0.008 | 0.001 | 0.000 | 0.020 | 0.000 | 0.000 | 27.4 | 1.48 |
| 11.8 | 0.006 | 0.000 | 0.000 | 0.013 | 0.000 | 0.000 | 18.6 | 1.02 |
| 12.0 | 0.002 | 0.000 | 0.000 | 0.005 | 0.000 | 0.000 | 9.71 | 0.532 |
| 12.2 | 0.000 | 0.000 | 0.000 | 0.001 | 0.000 | 0.000 | 3.54 | 0.194 |
| 14.6 | 0.000 | 0.000 | 0.000 | 0.000 | 0.000 | 0.001 | 124 | 0.625 |
| 14.8 | 0.000 | 0.000 | 0.000 | 0.000 | 0.000 | 0.041 | 781 | 3.95 |
| 15.0 | 0.000 | 0.000 | 0.000 | 0.000 | 0.000 | 0.806 | 2950 | 14.9 |
| 15.2 | 0.001 | 0.001 | 0.001 | 0.001 | 0.001 | 4.715 | 6750 | 34.2 |
| 15.4 | 0.002 | 0.001 | 0.003 | 0.004 | 0.003 | 9.139 | 9540 | 48.3 |
| 15.6 | 0.002 | 0.001 | 0.003 | 0.004 | 0.002 | 7.159 | 8430 | 42.7 |
| 15.8 | 0.001 | 0.000 | 0.001 | 0.002 | 0.001 | 2.279 | 4680 | 23.8 |
| 16.0 | 0.000 | 0.000 | 0.000 | 0.000 | 0.000 | 0.246 | 1620 | 8.23 |
| 16.2 | 0.000 | 0.000 | 0.000 | 0.000 | 0.000 | 0.007 | 344 | 1.75 |
